# A search for the full decomposition for F1-1: KGdAl8O14

Its self-consistent runs, the preliminary ones and those for corrections included. Energies and band edges depend on the cutoff and k-points, and different programs and functionals share no zero
| Program | Functional | Cutoff (eV) | Cell | Å³/atom | k-points | Energy (eV) | Pressure (GPa) | Largest force (eV/Å) |
| --- | --- | --- | --- | --- | --- | --- | --- | --- |
| VASP | r2scan+rvv10 (spin) | 500 | Al4O6 | 8.514 | 13 | −95.09788 |  | 0.0294 |
| VASP | r2scan+rvv10 | 600 | Al4O6 | 8.441 | 10 | −95.10422 | 0.030 | 0.0027 |
| VASP | r2scan+rvv10 | 600 | Al4O6 | 8.441 | 32 | −95.10554 | 0.064 | 0.0028 |
| VASP | r2scan+rvv10 (spin) | 500 | Gd4Al4O12 | 10.325 | 10 | −330.23234 |  | 0.0381 |
| VASP | r2scan+rvv10 (spin) | 600 | Gd4Al4O12 | 10.267 | 8 | −330.27771 | 0.022 | 0.0041 |
| VASP | r2scan+rvv10 (spin) | 500 | Gd4Al4O12 | 10.267 | 10 | −330.24620 |  | 0.0051 |
| VASP | r2scan+rvv10 (spin) | 500 | Gd4Al4O12 | 10.267 | 10 | −330.23663 |  | 0.0046 |
| VASP | r2scan+rvv10 (spin) | 500 | Gd4Al4O12 | 10.267 | 10 | −330.24016 |  | 0.0046 |
| VASP | r2scan+rvv10 (spin) | 600 | Gd4Al4O12 | 10.267 | 26 | −330.28981 | −0.015 | 0.0049 |
| VASP | r2scan+rvv10 (spin) | 500 | K16Al16O32 | 14.321 | 4 | −604.81693 |  | 0.1007 |
| VASP | r2scan+rvv10 | 600 | K16Al16O32 | 14.055 | 3 | −604.88695 | −0.032 | 0.0154 |
| VASP | r2scan+rvv10 | 600 | K16Al16O32 | 14.055 | 12 | −604.89090 | −0.039 | 0.0165 |
| VASP | r2scan+rvv10 (spin) | 500 | K2Al22O34 | 10.652 | 4 | −550.91086 |  | 0.0775 |
| VASP | r2scan+rvv10 | 600 | K2Al22O34 | 10.560 | 3 | −550.91784 | 0.015 | 0.0062 |
| VASP | r2scan+rvv10 | 600 | K2Al22O34 | 10.560 | 12 | −550.92272 | 0.005 | 0.0052 |
| VASP | r2scan+rvv10 (spin) | 500 | Gd2Al6 | 19.719 | 9 | −124.14702 |  | 0.3311 |
| VASP | r2scan+rvv10 (spin) | 600 | Gd2Al6 | 19.713 | 12 | −124.08626 | 0.003 | 0.0099 |
| VASP | r2scan+rvv10 (spin) | 500 | Gd2Al6 | 19.713 | 20 | −124.12919 |  | 0.2101 |
| VASP | r2scan+rvv10 (spin) | 500 | Gd2Al6 | 19.713 | 20 | −124.09130 |  | 0.2103 |
| VASP | r2scan+rvv10 (spin) | 500 | Gd4Al12 | 19.713 | 46 | −248.35548 |  | 0.1970 |
| VASP | r2scan+rvv10 (spin) | 500 | Gd2Al6 | 19.713 | 35 | −124.13523 |  | 0.1912 |
| VASP | r2scan+rvv10 (spin) | 500 | Gd4Al12 | 19.713 | 32 | −248.27780 |  | 0.2023 |
| VASP | r2scan+rvv10 (spin) | 500 | Gd2Al6 | 19.713 | 28 | −124.10647 |  | 0.1869 |
| VASP | r2scan+rvv10 (spin) | 500 | Gd4Al12 | 19.713 | 32 | −248.28404 |  | 0.1951 |
| VASP | r2scan+rvv10 (spin) | 600 | Gd2Al6 | 19.713 | 40 | −124.19846 | 0.100 | 0.1611 |
| VASP | r2scan+rvv10 (spin) | 600 | Gd2Al6 | 19.723 | 40 | −124.22409 | 0.014 | 0.0039 |
| VASP | r2scan+rvv10 (spin) | 500 | K4Al6 | 29.658 | 5 | −72.79652 |  | 0.1867 |
| VASP | r2scan+rvv10 | 600 | K4Al6 | 29.562 | 5 | −72.80766 | 0.004 | 0.0092 |
| VASP | r2scan+rvv10 | 600 | K4Al6 | 29.562 | 12 | −72.82803 | 0.036 | 0.0936 |
